# HSE06 under pressure for F1-1: CsRbTlCoCl6

Its self-consistent runs, the preliminary ones and those for corrections included. Energies and band edges depend on the cutoff and k-points, and different programs and functionals share no zero. A gap that is reported also takes in k-points off these meshes
| Program | Functional | Cutoff (eV) | Cell | Å³/atom | k-points | Energy (eV) | Band edges on its mesh (eV) | Pressure (GPa) | Largest force (eV/Å) |
| --- | --- | --- | --- | --- | --- | --- | --- | --- | --- |
| Our DFT code | r2scan+rvv10 (spin) | 500 | Cs4Rb4Tl4Co4Cl24 | 29.682 | 19 | −128235.53063 | 3.4900 4.7625 | −0.005 | 0.0018 |
| Our DFT code | r2scan+rvv10 (spin) | 500 | Cs4Rb4Tl4Co4Cl24 | 29.980 | 19 | −128235.51960 | 3.3973 4.6625 | −0.152 | 0.0017 |
| Our DFT code | r2scan+rvv10 (spin) | 500 | Cs4Rb4Tl4Co4Cl24 | 29.980 | 19 | −128235.52030 | 3.3965 4.6842 | −0.180 | 0.0022 |
| Our DFT code | r2scan+rvv10 (spin) | 500 | Cs4Rb4Tl4Co4Cl24 | 29.980 | 19 | −128235.52193 | 3.3982 4.6793 | −0.172 | 0.0021 |
| Our DFT code | r2scan+rvv10 (spin) | 500 | Cs4Rb4Tl4Co4Cl24 | 29.682 | 19 | −128235.52588 | 3.4911 4.7716 | −0.005 | 0.0019 |
| Our DFT code | r2scan+rvv10 (spin) | 500 | Cs4Rb4Tl4Co4Cl24 | 29.682 | 19 | −128235.52538 | 3.4947 4.7628 | −0.002 | 0.0014 |
| Our DFT code | r2scan+rvv10 (spin) | 500 | Cs4Rb4Tl4Co4Cl24 | 29.682 | 19 | −128235.52797 | 3.4948 4.7624 | −0.023 | 0.0019 |
| Our DFT code | r2scan+rvv10 (spin) | 500 | Cs4Rb4Tl4Co4Cl24 | 29.094 | 19 | −128235.50784 | 3.6843 4.9468 | 0.342 | 0.0009 |
| Our DFT code | r2scan+rvv10 (spin) | 500 | Cs4Rb4Tl4Co4Cl24 | 30.281 | 19 | −128235.50556 | 3.3035 4.5865 | −0.309 | 0.0015 |
| Our DFT code | r2scan+rvv10 (spin) | 500 | Cs4Rb4Tl4Co4Cl24 | 29.094 | 19 | −128235.50786 | 3.6854 4.9460 | 0.342 | 0.0013 |
| Our DFT code | r2scan+rvv10 (spin) | 500 | Cs4Rb4Tl4Co4Cl24 | 30.281 | 19 | −128235.50568 | 3.3025 4.5885 | −0.307 | 0.0014 |
| Our DFT code | hse06 (spin) | 500 | Cs4Rb4Tl4Co4Cl24 | 29.682 | 6 | −128051.62297 | 2.1841 5.0608 |  |  |
| Our DFT code | r2scan+rvv10 (spin) | 500 | Cs4Rb4Tl4Co4Cl24 | 29.094 | 19 | −128235.50786 | 3.6853 4.9460 |  |  |
| Our DFT code | r2scan+rvv10 (spin) | 500 | Cs4Rb4Tl4Co4Cl24 | 29.682 | 19 | −128235.53063 | 3.4899 4.7626 |  |  |
| Our DFT code | r2scan+rvv10 (spin) | 500 | Cs4Rb4Tl4Co4Cl24 | 30.281 | 19 | −128235.50568 | 3.3025 4.5885 |  |  |
| Our DFT code | hse06 (spin) | 500 | Cs4Rb4Tl4Co4Cl24 | 29.094 | 6 | −128051.39490 | 2.3739 5.2495 |  |  |
| Our DFT code | hse06 (spin) | 500 | Cs4Rb4Tl4Co4Cl24 | 29.682 | 6 | −128051.63280 | 2.1734 5.0688 |  |  |
| Our DFT code | hse06 (spin) | 500 | Cs4Rb4Tl4Co4Cl24 | 30.281 | 6 | −128051.82225 | 1.9814 4.8974 |  |  |
